# The study of a defect in HSE06 for S1: CsZnCuF4

Its self-consistent runs, the preliminary ones and those for corrections included. Energies and band edges depend on the cutoff and k-points, and different programs and functionals share no zero. A gap that is reported also takes in k-points off these meshes
| Program | Functional | Cutoff (eV) | Cell | Å³/atom | k-points | Energy (eV) | Band edges on its mesh (eV) | Pressure (GPa) | Largest force (eV/Å) |
| --- | --- | --- | --- | --- | --- | --- | --- | --- | --- |
| Our DFT code | r2scan+rvv10 | 500 | Cs4Cu4Zn4F16 | 16.087 | 10 | −75522.70652 | 5.9349 7.7145 | −0.192 | 0.0276 |
| Our DFT code | r2scan+rvv10 | 500 | Cs4Cu4Zn4F16 | 16.055 | 10 | −75522.70760 | 5.9593 7.7485 | 0.003 | 0.0029 |
| Our DFT code | r2scan+rvv10 | 500 | Cs4Cu4Zn4F16 | 16.055 | 30 | −75522.70753 | 5.9593 7.7485 | 0.003 | 0.0029 |
| Our DFT code | r2scan (the frozen core as stored) | 500 | Cs4Cu4Zn4F16 | 16.055 | 10 | −75545.79896 | 5.9842 7.8013 | 1.135 | 0.0079 |
| Our DFT code | r2scan (the frozen core as stored) | 500 | Cs4Cu4Zn4F16 | 16.055 | 30 | −75545.79889 | 5.9842 7.8013 | 1.135 | 0.0079 |
| Our DFT code | r2scan (the frozen core as stored) | 500 | Cs4Cu4Zn4F16 | 16.055 | 30 | −75545.79889 | 5.9842 7.8013 |  |  |
| Our DFT code | hse06 (the frozen core as stored) | 500 | Cs4Cu4Zn4F16 | 16.055 | 8 | −75421.74500 | 5.0482 8.2333 |  |  |
| Our DFT code | r2scan (the frozen core as stored) | 500 | Cs4Cu4Zn4F16 | 16.055 | 18 | −75545.79888 | 5.9842 7.8013 | 1.135 | 0.0079 |
| VASP | r2scan | 420 | Cs4Cu4Zn4F16 | 16.055 | 18 | −293.28444 |  | −2.297 | 0.1243 |
| VASP | r2scan+rvv10 | 420 | Cs4Cu4Zn4F16 | 16.055 | 18 | −285.00852 |  | −3.375 | 0.1340 |
| Our DFT code | r2scan | 500 | Cs4Cu4Zn4F16 | 16.055 | 10 | −75545.79621 | 5.9844 7.8018 | 1.143 | 0.0077 |
| Our DFT code | r2scan | 500 | Cs4Cu4Zn4F16 | 16.055 | 30 | −75545.79613 | 5.9845 7.8018 | 1.143 | 0.0077 |
| Our DFT code | r2scan | 500 | Cs4Cu4Zn4F16 | 16.055 | 10 | −75545.79621 | 5.9844 7.8018 |  |  |
| Our DFT code | r2scan | 500 | Cs4Cu4Zn4F16 | 16.055 | 19 | −75545.79608 | 5.9845 7.8018 |  |  |

Its other runs
| Program | Run | Functional | Cutoff or basis | Atoms | k-mesh | Charge | Energy (eV) | Levels round the gap (eV) |
| --- | --- | --- | --- | --- | --- | --- | --- | --- |
| VASP | supercell | pbesol | 300 eV | 56 | one point |  | −232.33311 | 1.233 1.320 3.114 3.594 |
| VASP | supercell | pbesol | 300 eV | 56 | one point | +1 | −245.28410 | 1.332 1.454 3.254 3.729 |
| VASP | supercell | pbesol | 300 eV | 56 | one point | +1 | −244.95281 | 1.357 1.446 3.244 3.575 |
| VASP | supercell | pbesol | 300 eV | 56 | one point | -1 | −238.94666 | 1.597 3.075 3.501 3.532 |
| VASP | supercell | pbesol | 300 eV | 56 | one point | -1 | −238.94938 | 1.606 3.067 3.481 3.534 |
| VASP | supercell | pbesol | 300 eV | 56 | one point | -1 | −239.08329 | 1.993 2.855 3.385 3.742 |
| VASP | supercell | pbesol | 300 eV | 56 | one point | -1 | −238.95095 | 1.598 3.067 3.473 3.544 |
| VASP | supercell | pbesol | 300 eV | 56 | one point | -1 | −239.06076 | 1.930 2.941 3.352 3.719 |
| VASP | supercell | pbesol | 300 eV | 56 | one point |  | −242.09128 | 1.482 3.142 3.594 3.647; 1.462 1.560 3.238 3.691 |
| VASP | supercell | pbesol | 300 eV | 56 | one point |  | −242.11912 | 1.510 2.989 3.447 3.800; 1.576 1.678 3.164 3.543 |
| VASP | supercell | pbesol | 300 eV | 56 | one point |  | −242.09434 | 1.469 3.129 3.579 3.631; 1.452 1.546 3.226 3.676 |
| VASP | supercell | r2scan+rvv10 | 420 eV | 56 | one point |  | −570.02965 | 1.009 1.110 3.178 3.626 |
| VASP | supercell | r2scan+rvv10 | 420 eV | 56 | one point | +1 | −580.42342 | 1.124 1.258 3.345 3.788 |
| VASP | supercell | r2scan+rvv10 | 420 eV | 56 | one point | -1 | −574.18221 | 1.926 2.856 3.435 3.805 |
| VASP | supercell distorted for a carrier | pbesol | 300 eV | 56 | one point | +1 | −244.95278 | 1.062 1.172 2.851 3.267 |
| VASP | supercell distorted for a carrier | pbesol | 300 eV | 56 | one point | +1 | −244.57200 | 1.276 1.452 2.062 3.404 |
| VASP | supercell distorted for a carrier | r2scan+rvv10 | 420 eV | 56 | one point | +1 | −579.58196 | 1.107 1.291 1.899 3.478 |
| VASP | supercell | pbesol | 300 eV | 56 | one point | +1 | −245.27936 | 1.325 1.451 3.239 3.668 |
| VASP | supercell | pbesol | 300 eV | 56 | one point |  | −232.32921 | 1.253 1.321 3.095 3.516 |
| VASP | supercell | hse06 | 420 eV | 56 | one point | +1 | −290.53508 | 0.237 0.391 3.885 4.346 |
| VASP | supercell | hse06 | 420 eV | 56 | one point |  | −276.46926 | 0.108 0.231 3.707 4.171 |
| VASP | supercell | hse06 | 420 eV | 56 | one point | -1 | −283.95651 | 0.993 2.615 3.869 4.274 |
